# A search for the first reaction for F2-1: Sn4B6Pb5O18

Its self-consistent runs, the preliminary ones and those for corrections included. Energies and band edges depend on the cutoff and k-points, and different programs and functionals share no zero
| Program | Functional | Cutoff (eV) | Cell | Å³/atom | k-points | Energy (eV) | Pressure (GPa) | Largest force (eV/Å) |
| --- | --- | --- | --- | --- | --- | --- | --- | --- |
| VASP | r2scan+rvv10 (spin) | 500 | Sn2O4 | 12.091 | 15 | −83.33456 |  | 0.0493 |
| VASP | r2scan+rvv10 | 600 | Sn2O4 | 12.034 | 12 | −83.33603 | −0.226 | 0.0032 |
| VASP | r2scan+rvv10 | 600 | Sn2O4 | 12.034 | 42 | −83.34061 | −0.148 | 0.0051 |
| VASP | r2scan+rvv10 (spin) | 500 | B8Pb2O14 | 8.556 | 12 | −309.50372 |  | 0.0925 |
| VASP | r2scan+rvv10 | 600 | B8Pb2O14 | 8.488 | 8 | −309.50753 | 0.022 | 0.0172 |
| VASP | r2scan+rvv10 | 600 | B8Pb2O14 | 8.488 | 27 | −309.50671 | 0.007 | 0.0167 |
| VASP | r2scan+rvv10 (spin) | 500 | Sn1Cu8 | 12.626 | 16 | −108.29486 |  | 0.0296 |
| VASP | r2scan+rvv10 | 600 | Sn1Cu8 | 12.432 | 28 | −108.26144 | 0.153 | 0.0212 |
| VASP | r2scan+rvv10 (spin) | 500 | Sn1Cu8 | 12.432 | 64 | −108.39599 |  | 0.0366 |
| VASP | r2scan+rvv10 | 500 | Sn1Cu8 | 12.432 | 64 | −108.39599 |  | 0.0364 |
| VASP | r2scan+rvv10 | 600 | Sn1Cu8 | 12.432 | 114 | −108.42040 | −0.451 | 0.0488 |
| VASP | r2scan+rvv10 (spin) | 500 | Sn1Cu5 | 13.160 | 12 | −76.89151 |  | 0.0198 |
| VASP | r2scan+rvv10 | 600 | Sn1Cu5 | 12.947 | 15 | −76.90937 | −0.136 | 0.0007 |
| VASP | r2scan+rvv10 (spin) | 500 | Sn1Cu5 | 12.947 | 40 | −76.89917 |  | 0.0194 |
| VASP | r2scan+rvv10 | 500 | Sn1Cu5 | 12.947 | 40 | −76.89921 |  | 0.0248 |
| VASP | r2scan+rvv10 | 600 | Sn1Cu5 | 12.947 | 72 | −76.86515 | 0.059 | 0.0026 |
| VASP | r2scan+rvv10 | 600 | Sn1Cu5 | 12.927 | 72 | −76.87395 | 0.271 | 0.0012 |
